# Excerpts of the DFT runs: Al5Bi2Cl21

Calculated with VASP (r²SCAN+rVV10).

The nominal charges in Al5Bi2Cl21 are Al +3, Bi +3 and Cl -1.

VASP, the last line of OSZICAR for every state that had DFT:
polymorph F1, state F1-1, 56 atoms: 1 F= -.63118581E+03 E0= -.63118581E+03  d E =-.421259E-51
    E0 / atoms = -631.18581 / 56 = -11.27118 eV
polymorph F1, state F1-3, 56 atoms: 1 F= -.63116134E+03 E0= -.63116134E+03  d E =-.486073E-61
    E0 / atoms = -631.16134 / 56 = -11.27074 eV
polymorph F2, state F2-1, 56 atoms: 1 F= -.63107688E+03 E0= -.63107688E+03  d E =-.758635E-88
    E0 / atoms = -631.07688 / 56 = -11.26923 eV
polymorph F3, state F3-2, 56 atoms: 1 F= -.63107427E+03 E0= -.63107427E+03  d E =-.483681E-42
    E0 / atoms = -631.07427 / 56 = -11.26918 eV
polymorph F1, state F1-SQS, 56 atoms: 1 F= -.63106764E+03 E0= -.63106764E+03  d E =-.170463E-31
    E0 / atoms = -631.06764 / 56 = -11.26906 eV
polymorph F3, state F3-1, 56 atoms: 1 F= -.63104832E+03 E0= -.63104832E+03  d E =-.640575E-72
    E0 / atoms = -631.04832 / 56 = -11.26872 eV
polymorph F2, state F2-2, 56 atoms: 1 F= -.63104219E+03 E0= -.63104219E+03  d E =-.223542E-88
    E0 / atoms = -631.04219 / 56 = -11.26861 eV
polymorph F1, state F1-28, 56 atoms: 1 F= -.63103803E+03 E0= -.63103803E+03  d E =-.235350E-38
    E0 / atoms = -631.03803 / 56 = -11.26854 eV
polymorph S458, state S458, 56 atoms: 1 F= -.63101849E+03 E0= -.63101849E+03  d E =-.345942E-79
    E0 / atoms = -631.01849 / 56 = -11.26819 eV
polymorph F2, state F2-22, 56 atoms: 1 F= -.63097978E+03 E0= -.63097978E+03  d E =-.407168E-25
    E0 / atoms = -630.97978 / 56 = -11.26750 eV
polymorph F1, state F1-51, 56 atoms: 1 F= -.63093895E+03 E0= -.63093895E+03  d E =-.494010E-24
    E0 / atoms = -630.93895 / 56 = -11.26677 eV
polymorph F3, state F3-16, 56 atoms: 1 F= -.63087946E+03 E0= -.63087946E+03  d E =-.614902E-50
    E0 / atoms = -630.87946 / 56 = -11.26570 eV
polymorph F2, state F2-51, 56 atoms: 1 F= -.63082680E+03 E0= -.63082680E+03  d E =-.206417E-28
    E0 / atoms = -630.82680 / 56 = -11.26476 eV
polymorph F3, state F3-35, 56 atoms: 1 F= -.63080873E+03 E0= -.63080873E+03  d E =-.482453E-25
    E0 / atoms = -630.80873 / 56 = -11.26444 eV
polymorph S456, state S456, 56 atoms: 1 F= -.63048846E+03 E0= -.63048846E+03  d E =-.915549E-29
    E0 / atoms = -630.48846 / 56 = -11.25872 eV
polymorph S457, state S466, 56 atoms: 1 F= -.63048594E+03 E0= -.63048594E+03  d E =-.492589E-79
    E0 / atoms = -630.48594 / 56 = -11.25868 eV
polymorph S457, state S457, 56 atoms: 1 F= -.63048536E+03 E0= -.63048536E+03  d E =-.536915E-71
    E0 / atoms = -630.48536 / 56 = -11.25867 eV
polymorph S467, state S467, 56 atoms: 1 F= -.63045058E+03 E0= -.63045058E+03  d E =-.369390E-35
    E0 / atoms = -630.45058 / 56 = -11.25805 eV
polymorph S465, state S465, 56 atoms: 1 F= -.63027151E+03 E0= -.63027151E+03  d E =-.798769E-53
    E0 / atoms = -630.27151 / 56 = -11.25485 eV
polymorph S477, state S477, 28 atoms: 1 F= -.31495247E+03 E0= -.31495247E+03  d E =-.909950E-86
    E0 / atoms = -314.95247 / 28 = -11.24830 eV
polymorph S504, state S504, 28 atoms: 1 F= -.31475337E+03 E0= -.31475337E+03  d E =-.717263E-33
    E0 / atoms = -314.75337 / 28 = -11.24119 eV
polymorph S503, state S503, 28 atoms: 1 F= -.31467921E+03 E0= -.31467921E+03  d E =-.290467E-74
    E0 / atoms = -314.67921 / 28 = -11.23854 eV
polymorph S530, state S530, 28 atoms: 1 F= -.31461215E+03 E0= -.31461215E+03  d E =-.365830E-65
    E0 / atoms = -314.61215 / 28 = -11.23615 eV
polymorph S515, state S515, 56 atoms: 1 F= -.62916084E+03 E0= -.62916084E+03  d E =-.732483E-98
    E0 / atoms = -629.16084 / 56 = -11.23502 eV
polymorph S627, state S627, 56 atoms: 1 F= -.62896749E+03 E0= -.62896749E+03  d E =-.397619E-50
    E0 / atoms = -628.96749 / 56 = -11.23156 eV
polymorph S588, state S588, 28 atoms: 1 F= -.31427440E+03 E0= -.31427440E+03  d E =-.946241E-75
    E0 / atoms = -314.27440 / 28 = -11.22409 eV
polymorph S642, state S642, 56 atoms: 1 F= -.62849855E+03 E0= -.62849855E+03  d E =-.787782E-50
    E0 / atoms = -628.49855 / 56 = -11.22319 eV
polymorph S775, state S775, 28 atoms: 1 F= -.31413231E+03 E0= -.31413231E+03  d E =-.384342-116
    E0 / atoms = -314.13231 / 28 = -11.21901 eV
polymorph S931, state S931, 28 atoms: 1 F= -.31402042E+03 E0= -.31402042E+03  d E =-.193080E-41
    E0 / atoms = -314.02042 / 28 = -11.21501 eV

VASP's OSZICAR for state F1-1:
       N       E                     dE             d eps       ncg     rms          rms(c)
DAV:   1    -0.631173592711E+03   -0.63117E+03   -0.96837E+00  6780   0.834E+00    0.585E+00
DAV:   2    -0.631193239815E+03   -0.19647E-01   -0.70381E-01 10830   0.290E+00    0.444E+00
DAV:   3    -0.631185078538E+03    0.81613E-02   -0.84559E-02  8475   0.755E-01    0.107E+00
DAV:   4    -0.631186774727E+03   -0.16962E-02   -0.30816E-02  9480   0.352E-01    0.708E-01
DAV:   5    -0.631186458895E+03    0.31583E-03   -0.23516E-03  9285   0.997E-02    0.692E-01
DAV:   6    -0.631186377901E+03    0.80994E-04   -0.16339E-04  9525   0.371E-02    0.596E-01
DAV:   7    -0.631185574424E+03    0.80348E-03   -0.15818E-03  7530   0.829E-02    0.455E-01
DAV:   8    -0.631185671131E+03   -0.96706E-04   -0.55092E-04  9540   0.556E-02    0.189E-01
DAV:   9    -0.631185670715E+03    0.41548E-06   -0.21346E-05  5055   0.101E-02
   1 F= -.63118567E+03 E0= -.63118567E+03  d E =-.784009-118

VASP's OUTCAR for state F1-1, positions and forces, with the atoms in the order Al Al Al Al Al Al Al Al Al Al Cl Cl Cl Cl Cl Cl Cl Cl Cl Cl Cl Cl Cl Cl Cl Cl Cl Cl Cl Cl Cl Cl Cl Cl Cl Cl Cl Cl Cl Cl Cl Cl Cl Cl Cl Cl Cl Cl Cl Cl Cl Cl Bi Bi Bi Bi:
 POSITION                                       TOTAL-FORCE (eV/Angst)
 -----------------------------------------------------------------------------------
      5.20589      9.93783      4.27379         0.000920      0.001232      0.002839
      2.61334      4.01417     10.69253         0.000559      0.001723     -0.002861
      7.81803      1.04390      8.91684         0.001174     -0.000911      0.000516
      2.65727      5.79981      7.78551         0.001121     -0.001552     -0.000748
      4.87337      3.93247      0.09206        -0.002524      0.001843     -0.000932
      5.08998      8.14434      7.17301         0.000668     -0.004038      0.002837
      7.90420      2.79877      5.95530        -0.001568      0.002654      0.004133
      7.46205      6.78196     12.79603         0.000680     -0.000292     -0.001758
     10.26818      1.69645     11.25949         0.001397      0.000025     -0.002564
     10.34592      5.16999      5.47844         0.002147     -0.002630      0.001405
     10.46175      4.61468      3.20574         0.004280     -0.008179      0.005418
     10.10371      1.87023      0.40809        -0.004140     -0.008259      0.010372
      2.68887      1.79121      3.82071        -0.016162     -0.005592      0.006299
      8.02699      2.18664      3.72942        -0.005173     -0.005035     -0.007520
      7.20146      3.95374      0.13436         0.000408      0.002971     -0.003425
      2.64904      4.61467     12.94407         0.002590      0.000239     -0.001419
      2.77037      3.56590      8.42256         0.002493      0.001258      0.001617
      5.13913     10.38092      6.55466        -0.002275      0.001732     -0.006268
      5.50078      1.06557      8.97510        -0.000310     -0.003860      0.002562
     10.15175      1.03234      9.03499        -0.003224      0.000652      0.003237
     10.23858      2.91507      6.01485        -0.001227      0.000414     -0.002929
      5.57028      2.87737      5.77853         0.006675      0.007033      0.009927
      4.88597      1.67652      0.54343         0.001834     -0.001608      0.007575
      7.47414      9.07370     12.43015         0.000624     -0.002189     -0.004105
     10.02905      9.78812      1.63225        -0.013360     -0.001820      0.001926
      5.26138      9.46541      1.99998        -0.005205      0.001912     -0.001861
      2.46713      1.73484     11.16574        -0.001554     -0.000683     -0.000883
      7.93766      1.70040     11.14599         0.004180      0.003332     -0.000870
      7.90992      0.57200      6.63431         0.004325     -0.000739      0.000402
     10.23182      7.43278      4.97356        -0.002574      0.003781     -0.004479
      2.76509      8.05848      7.24101        -0.000044      0.000516      0.000913
      7.42200      8.01514      7.20416        -0.003684      0.001101     -0.007883
      7.53464      9.83929      4.26084        -0.001454      0.003501     -0.002222
      2.89406     10.08329      4.24817         0.001948      0.004438     -0.004429
      2.83533      9.91810     11.94259         0.000461      0.004201     -0.003864
      2.56287      6.25746     10.05969        -0.000566     -0.001354     -0.000033
      5.14782      6.76575     12.71324         0.000733     -0.003123      0.002440
      9.79223      6.67696     12.85459        -0.005254     -0.004923     -0.004819
     10.44207      9.22168      9.43215        -0.002051      0.001167      0.000967
      5.06566      8.82330      9.39600        -0.001074     -0.003471     -0.001478
      5.13406      7.69259      4.87778         0.001026     -0.000193      0.001507
      4.71343      4.40412      2.38244        -0.003498      0.005180     -0.004377
      8.01829      5.07010      5.47658         0.001580     -0.000918      0.002962
      2.53221      5.15215      5.55575        -0.003011     -0.000023      0.000849
      2.48728      7.17043      1.86459         0.002139     -0.006073     -0.001487
      7.30207      6.64802      2.03187        -0.000706      0.002295     -0.000205
      7.64658      6.32548     10.50944         0.003416     -0.003445      0.005717
      7.75377      3.27800      8.22771        -0.004097     -0.002586     -0.003448
     10.42564      3.93932     10.66659         0.002914     -0.002112      0.002791
      4.92290      3.98490     10.87527        -0.000968     -0.000384      0.002355
      4.98091      5.89079      7.69146        -0.000396      0.003213     -0.001389
     10.46208      5.80160      7.71411         0.002171     -0.000529     -0.001713
      7.74349      8.89989      9.70673         0.004380      0.008670      0.008084
      5.30330      1.92481      3.27376         0.017016     -0.008563     -0.011353
      9.95758      7.07739      2.29717        -0.005441      0.013678      0.003363
      2.61564      9.83701      1.54444         0.017684      0.006325     -0.001693
 -----------------------------------------------------------------------------------
    total drift:                                0.000137     -0.000903      0.001574
